# Thermal expansion and heat capacity: CuBPbBr7, polymorph S41

The nominal charges in CuBPbBr7 are Cu +2, B +3, Pb +2 and Br -1.

The phonons here are calculated in the learned interatomic potential that was used for the structure search.

## Polymorph S41

The structure (P1, 20 atoms) was taken from DFT and relaxed again in the learned potential, since phonons need a structure at rest in the forces that are used. Its volume went from 30.226 to 30.343 Å³ per atom, a change of 0.4%, and the furthest that an atom moved within the cell was 0.340 Å. The conventional cell is then a = 4.149, b = 6.064 and c = 24.391 Å, with α = 84.1°, β = 87.6° and γ = 84.1°.

The force constants come from moving each of the 20 atoms of the primitive cell by ±0.02 Å along three axes, in a supercell of 1440 atoms whose shortest repeat is 37.2 Å. On a mesh of 20×14×4 wave vectors, which avoids Γ, the frequencies reach 25.44 THz and average 4.67 THz. As interpolated, the lowest is imaginary, at 0.04i THz, and the 0.04% of the modes that are imaginary or under 0.1 THz are left out of every sum.

The softest interpolated modes were calculated again in supercells that hold their wave vectors, which are given in the conventional cell's reciprocal axes.

| q | Atoms in the supercell | Lowest mode as interpolated (THz) | Calculated directly (THz) |
| --- | --- | --- | --- |
| (0, 0, −1/5) | 100 | 0.07i | 0.03i |
| (0, 0, 1/2) | 40 | 0.10i | 0.06i |

The harmonic modes give the following.

| T (K) | Heat capacity at a fixed cell (J/(K mol of atoms)) | Vibrational entropy (J/(K mol of atoms)) |
| --- | --- | --- |
| 50 | 13.32 | 12.10 |
| 100 | 18.50 | 23.21 |
| 150 | 20.65 | 31.17 |
| 200 | 21.77 | 37.28 |
| 250 | 22.49 | 42.22 |
| 300 | 22.99 | 46.37 |
| 350 | 23.37 | 49.94 |
| 400 | 23.65 | 53.08 |
| 450 | 23.87 | 55.88 |
| 500 | 24.03 | 58.40 |
| 600 | 24.28 | 62.81 |
| 700 | 24.43 | 66.56 |
| 800 | 24.54 | 69.83 |
| 900 | 24.62 | 72.73 |
| 1000 | 24.68 | 75.32 |

As a test, six supercells were drawn from the harmonic phonons' own distribution of displacements, with zero-point motion. This is the rms force that the harmonic constants miss in them, as a share of the whole, at the first of 100, 300 and 600 K where it passes 40%. The test's supercell is smaller than the phonons', and has harmonic constants of its own. A large share need not shift an element's mean frequency much.

| T (K) | All atoms of S41 | B | Cu | Br | Pb |
| --- | --- | --- | --- | --- | --- |
| 300 | 45% | 31% | 29% | 52% | 39% |

Polymorph S41's thermal expansion couldn't be calculated. In the learned potential its stiffness matrix has an eigenvalue of −14.1 GPa, so it doesn't resist every strain and has no expansion to first order. For these phonons DFT's structure of S41 was relaxed afresh in the learned potential, which changed it by 0.4% in volume and up to 0.34 Å in an atom's place. The phonons are those of the result, which can differ from the search's structure too. With the force constants interpolated between the supercell's own wave vectors, S41 has imaginary modes down to 0.10i THz, which are left out of any sum that meets them. At q = (0, 0, 1/2) in the conventional cell's reciprocal axes, interpolation gives 0.10i THz, and a supercell that holds that wave vector gives 0.06i THz. That is too slight to show an instability. The potential has no spins, so magnetic order, its heat capacity and its coupling to the lattice are left out. In S41 45% of the rms force at 300 K isn't harmonic, so its values at that temperature and above are rough. No separate long-range electric term is added to the phonons, so the splitting of longitudinal from transverse optical modes is missing at Γ and rough near it. Values above room temperature assume that the phase survives.
